# Carrier masses and polarons: Li4Fe2SnBr14, polymorph F3

The nominal charges in Li4Fe2SnBr14 are Li +1, Fe +3, Sn +4 and Br -1.

Band edges (VASP, r²SCAN+U without spin–orbit coupling; interpolated by BoltzTraP2)
| State | Share that it stands for at 300 K | k-points | Valence top (eV) | Conduction bottom (eV) | Gap (eV) | Fit's miss at held-out points (meV) |
| --- | --- | --- | --- | --- | --- | --- |
| S18 | 1.00 | 150 | 0.068 | 1.839 | 1.771 | 2.9 |

Spins
U − J is 2.2 eV on Fe d, as fixed by matching HSE06's moment in this compound. The moments were started parallel, as in the lowest of the calculated orders that fit this cell, and the cell ended with 10.0 μB. That state is kept at every temperature. That parts the two spins' edges by 89 meV for holes and 500 meV for electrons. Once heat disorders the moments both spins would count alike, which can double a band's effective density of states and add up to (k/e) ln 2 to the size of its Seebeck coefficient.

Effective masses at 300 K and a net doping of 10¹⁷ per cm³, in mₑ (BoltzTraP2; the conductivity mass is the harmonic mean of three perpendicular axes; k and [u v w], a lattice direction within 8°, refer to the cell that was run, which may be oblique and unlike the conventional one, and directions in round brackets are Cartesian in its frame; ± is the largest change with a tenth of the k-points left out)
| State | Carriers | Edge at k | Valleys there, with spin | Band's width (eV) | Conductivity mass | Lightest | Heaviest | Density-of-states mass |
| --- | --- | --- | --- | --- | --- | --- | --- | --- |
| S18 | holes | (0, 0, 0) | 1 | 0.23 | 2.12 ± 0.01 | 0.90 along [1 1 0] | 11 along [1 0 −2] | 1.7 |
| S18 | electrons | (0.433, 0.4, −0.283) | 2 | 0.08 | 11.5 ± 0.1 | 5.7 along (0.98, 0.00, −0.20) | over 30 along [1 0 −2] | 6.5 |

Polarons at 300 K (Feynman's model, with the calculated permittivities and phonons; 1/ε∞ − 1/ε₀ is worked out along x, y and z and then averaged, so it can differ from what other averages of the same tensors give; α goes as the root of the mass, here the conductivity mass above; no binding or mobility where the radius is under 5 Å)
| State | Carriers | Mass (mₑ) | 1/ε∞ − 1/ε₀ | Phonon (meV) | Coupling α | Binding at 0 K (meV) | Radius (Å) | Mobility (cm²/(V s)) |
| --- | --- | --- | --- | --- | --- | --- | --- | --- |
| S18 | holes | 2.12 | 0.1060 | 33.4 | 3.12 | 110 | 6.6 | 2.9 |
| S18 | electrons | 11.5 | 0.1060 | 33.4 | 7.26 | none | 1.7 | none |

The undoped crystal, with the gap for atoms at rest as these bands have it
| State | T (K) | Gap (eV) | N_c (per cm³) | N_v (per cm³) | Carriers of each kind (per cm³) |
| --- | --- | --- | --- | --- | --- |
| S18 | 300 | 1.77 | 4.1×10²⁰ | 5.8×10¹⁹ | 2.0×10⁵ |
| S18 | 600 | 1.77 | 1.3×10²¹ | 3.2×10²⁰ | 2.4×10¹³ |
| S18 | 900 | 1.77 | 2.3×10²¹ | 9.2×10²⁰ | 1.6×10¹⁶ |

Dopants as hydrogen atoms in a round band (no level where the radius is under 5 Å), and the doped crystal at 300 K with one time between collisions (none for a conductivity mass over 3)
| State | Carriers | Its radius (Å) | Mean plasma energy, screened by ε∞, at 10²⁰ per cm³ (eV) |
| --- | --- | --- | --- |
| S18 | holes | 1.9 | 0.12 |
| S18 | electrons | 0.35 | none |

No mobility from the Boltzmann equation
For holes and electrons: Moments that heat has disordered would scatter the carriers and change their bands, which this calculation leaves out.

The open shells' filling is the one in which this run settled, from one start. If another filling lies lower, the gap could differ, and the masses by far more than their error bars.

Wall time and hardware
BoltzTraP2, four fits of the bands with their transport sums; 21 atoms; 52 s on 4 CPUs (AMD EPYC)
BoltzTraP2, one fit with the sums for the Hall factor; 21 atoms; 51 s on 16 CPUs (Intel Xeon)
